# Phonons of F1-1 in DFT: Al5Bi2Cl21

Calculated with VASP (r²SCAN+rVV10) and phonopy.

## The displacements

| Run | Atom | Displacement (Å) | Energy above the undisplaced cell (meV) | Restoring force over displacement (eV/Å²) | Electronic steps |
| --- | --- | --- | --- | --- | --- |
| 1 | Al 1 | 0.0200 −0.0000 −0.0000 | 1.90 | 9.748 | 13 |
| 2 | Al 1 | 0.0048 0.0194 −0.0000 | 1.96 | 9.487 | 13 |
| 3 | Al 1 | 0.0001 0.0008 0.0200 | 1.83 | 10.657 | 12 |
| 4 | Al 2 | 0.0200 −0.0000 −0.0000 | 2.08 | 10.549 | 13 |
| 5 | Al 2 | 0.0048 0.0194 −0.0000 | 1.91 | 10.158 | 13 |
| 6 | Al 2 | 0.0001 0.0008 0.0200 | 2.25 | 10.763 | 13 |
| 7 | Al 3 | 0.0200 −0.0000 −0.0000 | 1.91 | 9.903 | 13 |
| 8 | Al 3 | 0.0048 0.0194 −0.0000 | 1.78 | 9.636 | 13 |
| 9 | Al 3 | 0.0001 0.0008 0.0200 | 2.18 | 10.562 | 13 |
| 10 | Al 4 | 0.0200 −0.0000 −0.0000 | 2.04 | 10.191 | 13 |
| 11 | Al 4 | 0.0048 0.0194 −0.0000 | 2.01 | 10.481 | 13 |
| 12 | Al 4 | 0.0001 0.0008 0.0200 | 2.22 | 10.873 | 13 |
| 13 | Al 5 | 0.0200 −0.0000 −0.0000 | 2.16 | 10.625 | 13 |
| 14 | Al 5 | 0.0048 0.0194 −0.0000 | 1.97 | 10.357 | 13 |
| 15 | Al 5 | 0.0001 0.0008 0.0200 | 2.02 | 9.705 | 13 |
| 16 | Al 6 | 0.0200 −0.0000 −0.0000 | 1.97 | 9.750 | 12 |
| 17 | Al 6 | 0.0048 0.0194 −0.0000 | 2.25 | 10.954 | 12 |
| 18 | Al 6 | 0.0001 0.0008 0.0200 | 2.12 | 9.984 | 13 |
| 19 | Al 7 | 0.0200 −0.0000 −0.0000 | 1.89 | 9.279 | 13 |
| 20 | Al 7 | 0.0048 0.0194 −0.0000 | 2.07 | 10.578 | 13 |
| 21 | Al 7 | 0.0001 0.0008 0.0200 | 1.87 | 10.608 | 13 |
| 22 | Al 8 | 0.0200 −0.0000 −0.0000 | 2.09 | 10.293 | 13 |
| 23 | Al 8 | 0.0048 0.0194 −0.0000 | 2.03 | 10.395 | 13 |
| 24 | Al 8 | 0.0001 0.0008 0.0200 | 1.99 | 9.326 | 13 |
| 25 | Al 9 | 0.0200 −0.0000 −0.0000 | 1.96 | 10.005 | 13 |
| 26 | Al 9 | 0.0048 0.0194 −0.0000 | 2.07 | 10.213 | 13 |
| 27 | Al 9 | 0.0001 0.0008 0.0200 | 2.26 | 10.260 | 13 |
| 28 | Al 10 | 0.0200 −0.0000 −0.0000 | 2.03 | 10.455 | 13 |
| 29 | Al 10 | 0.0048 0.0194 −0.0000 | 2.24 | 10.380 | 13 |
| 30 | Al 10 | 0.0001 0.0008 0.0200 | 1.85 | 9.912 | 13 |
| 31 | Cl 11 | 0.0200 −0.0000 −0.0000 | 0.46 | 2.289 | 13 |
| 32 | Cl 11 | 0.0048 0.0194 −0.0000 | 1.21 | 6.962 | 12 |
| 33 | Cl 11 | 0.0001 0.0008 0.0200 | 1.36 | 6.428 | 13 |
| 34 | Cl 12 | 0.0200 −0.0000 −0.0000 | 0.42 | 1.865 | 13 |
| 35 | Cl 12 | 0.0048 0.0194 −0.0000 | 1.76 | 6.876 | 14 |
| 36 | Cl 12 | 0.0001 0.0008 0.0200 | 0.90 | 5.960 | 13 |
| 37 | Cl 13 | 0.0200 −0.0000 −0.0000 | 1.77 | 7.284 | 13 |
| 38 | Cl 13 | 0.0048 0.0194 −0.0000 | 1.29 | 6.118 | 13 |
| 39 | Cl 13 | 0.0001 0.0008 0.0200 | 0.65 | 2.224 | 13 |
| 40 | Cl 14 | 0.0200 −0.0000 −0.0000 | 1.18 | 6.150 | 13 |
| 41 | Cl 14 | 0.0048 0.0194 −0.0000 | 0.53 | 2.707 | 13 |
| 42 | Cl 14 | 0.0001 0.0008 0.0200 | 2.01 | 6.873 | 13 |
| 43 | Cl 15 | 0.0200 −0.0000 −0.0000 | 1.54 | 7.722 | 15 |
| 44 | Cl 15 | 0.0048 0.0194 −0.0000 | 1.67 | 8.262 | 13 |
| 45 | Cl 15 | 0.0001 0.0008 0.0200 | 0.71 | 3.137 | 13 |
| 46 | Cl 16 | 0.0200 −0.0000 −0.0000 | 1.81 | 9.049 | 13 |
| 47 | Cl 16 | 0.0048 0.0194 −0.0000 | 0.76 | 3.523 | 13 |
| 48 | Cl 16 | 0.0001 0.0008 0.0200 | 1.47 | 7.461 | 13 |
| 49 | Cl 17 | 0.0200 −0.0000 −0.0000 | 0.59 | 3.099 | 13 |
| 50 | Cl 17 | 0.0048 0.0194 −0.0000 | 1.64 | 8.388 | 14 |
| 51 | Cl 17 | 0.0001 0.0008 0.0200 | 1.72 | 8.541 | 13 |
| 52 | Cl 18 | 0.0200 −0.0000 −0.0000 | 0.63 | 2.963 | 15 |
| 53 | Cl 18 | 0.0048 0.0194 −0.0000 | 1.63 | 7.872 | 13 |
| 54 | Cl 18 | 0.0001 0.0008 0.0200 | 1.70 | 8.109 | 12 |
| 55 | Cl 19 | 0.0200 −0.0000 −0.0000 | 1.38 | 7.036 | 13 |
| 56 | Cl 19 | 0.0048 0.0194 −0.0000 | 1.36 | 6.092 | 13 |
| 57 | Cl 19 | 0.0001 0.0008 0.0200 | 0.44 | 1.953 | 13 |
| 58 | Cl 20 | 0.0200 −0.0000 −0.0000 | 1.66 | 7.882 | 13 |
| 59 | Cl 20 | 0.0048 0.0194 −0.0000 | 0.34 | 3.747 | 13 |
| 60 | Cl 20 | 0.0001 0.0008 0.0200 | 1.52 | 8.370 | 13 |
| 61 | Cl 21 | 0.0200 −0.0000 −0.0000 | 1.49 | 7.867 | 13 |
| 62 | Cl 21 | 0.0048 0.0194 −0.0000 | 1.32 | 7.951 | 13 |
| 63 | Cl 21 | 0.0001 0.0008 0.0200 | 0.47 | 3.626 | 14 |
| 64 | Cl 22 | 0.0200 −0.0000 −0.0000 | 1.19 | 6.866 | 13 |
| 65 | Cl 22 | 0.0048 0.0194 −0.0000 | 0.38 | 2.674 | 13 |
| 66 | Cl 22 | 0.0001 0.0008 0.0200 | 1.06 | 6.340 | 13 |
| 67 | Cl 23 | 0.0200 −0.0000 −0.0000 | 0.27 | 1.953 | 14 |
| 68 | Cl 23 | 0.0048 0.0194 −0.0000 | 1.41 | 7.758 | 14 |
| 69 | Cl 23 | 0.0001 0.0008 0.0200 | 1.04 | 6.103 | 13 |
| 70 | Cl 24 | 0.0200 −0.0000 −0.0000 | 0.38 | 1.878 | 13 |
| 71 | Cl 24 | 0.0048 0.0194 −0.0000 | 1.47 | 6.263 | 12 |
| 72 | Cl 24 | 0.0001 0.0008 0.0200 | 1.64 | 6.244 | 13 |
| 73 | Cl 25 | 0.0200 −0.0000 −0.0000 | 1.48 | 4.935 | 13 |
| 74 | Cl 25 | 0.0048 0.0194 −0.0000 | 0.66 | 3.547 | 13 |
| 75 | Cl 25 | 0.0001 0.0008 0.0200 | 0.30 | 0.871 | 13 |
| 76 | Cl 26 | 0.0200 −0.0000 −0.0000 | 1.26 | 6.822 | 13 |
| 77 | Cl 26 | 0.0048 0.0194 −0.0000 | −0.04 | 2.363 | 13 |
| 78 | Cl 26 | 0.0001 0.0008 0.0200 | 1.98 | 6.827 | 13 |
| 79 | Cl 27 | 0.0200 −0.0000 −0.0000 | 1.57 | 7.749 | 14 |
| 80 | Cl 27 | 0.0048 0.0194 −0.0000 | 1.61 | 7.846 | 13 |
| 81 | Cl 27 | 0.0001 0.0008 0.0200 | 0.59 | 2.999 | 13 |
| 82 | Cl 28 | 0.0200 −0.0000 −0.0000 | 1.53 | 8.241 | 15 |
| 83 | Cl 28 | 0.0048 0.0194 −0.0000 | 0.62 | 3.356 | 13 |
| 84 | Cl 28 | 0.0001 0.0008 0.0200 | 1.54 | 7.827 | 13 |
| 85 | Cl 29 | 0.0200 −0.0000 −0.0000 | 0.57 | 2.825 | 13 |
| 86 | Cl 29 | 0.0048 0.0194 −0.0000 | 1.66 | 8.296 | 13 |
| 87 | Cl 29 | 0.0001 0.0008 0.0200 | 1.60 | 8.048 | 13 |
| 88 | Cl 30 | 0.0200 −0.0000 −0.0000 | 0.48 | 1.964 | 14 |
| 89 | Cl 30 | 0.0048 0.0194 −0.0000 | 1.35 | 6.437 | 13 |
| 90 | Cl 30 | 0.0001 0.0008 0.0200 | 1.52 | 6.802 | 13 |
| 91 | Cl 31 | 0.0200 −0.0000 −0.0000 | 1.77 | 8.799 | 13 |
| 92 | Cl 31 | 0.0048 0.0194 −0.0000 | 1.75 | 7.199 | 12 |
| 93 | Cl 31 | 0.0001 0.0008 0.0200 | 1.09 | 3.356 | 13 |
| 94 | Cl 32 | 0.0200 −0.0000 −0.0000 | 1.32 | 6.229 | 13 |
| 95 | Cl 32 | 0.0048 0.0194 −0.0000 | 0.57 | 2.745 | 13 |
| 96 | Cl 32 | 0.0001 0.0008 0.0200 | 1.56 | 7.447 | 13 |
| 97 | Cl 33 | 0.0200 −0.0000 −0.0000 | 1.31 | 6.348 | 13 |
| 98 | Cl 33 | 0.0048 0.0194 −0.0000 | 0.86 | 5.645 | 15 |
| 99 | Cl 33 | 0.0001 0.0008 0.0200 | −0.10 | 2.685 | 14 |
| 100 | Cl 34 | 0.0200 −0.0000 −0.0000 | 1.46 | 7.414 | 12 |
| 101 | Cl 34 | 0.0048 0.0194 −0.0000 | 0.77 | 2.212 | 13 |
| 102 | Cl 34 | 0.0001 0.0008 0.0200 | 1.47 | 6.647 | 13 |
| 103 | Cl 35 | 0.0200 −0.0000 −0.0000 | 0.33 | 1.878 | 13 |
| 104 | Cl 35 | 0.0048 0.0194 −0.0000 | 1.18 | 6.763 | 13 |
| 105 | Cl 35 | 0.0001 0.0008 0.0200 | 1.23 | 6.791 | 13 |
| 106 | Cl 36 | 0.0200 −0.0000 −0.0000 | 0.56 | 3.027 | 13 |
| 107 | Cl 36 | 0.0048 0.0194 −0.0000 | 1.72 | 7.967 | 13 |
| 108 | Cl 36 | 0.0001 0.0008 0.0200 | 1.46 | 7.738 | 14 |
| 109 | Cl 37 | 0.0200 −0.0000 −0.0000 | 1.71 | 8.884 | 13 |
| 110 | Cl 37 | 0.0048 0.0194 −0.0000 | 1.70 | 7.216 | 13 |
| 111 | Cl 37 | 0.0001 0.0008 0.0200 | 0.96 | 3.215 | 13 |
| 112 | Cl 38 | 0.0200 −0.0000 −0.0000 | 1.46 | 6.454 | 13 |
| 113 | Cl 38 | 0.0048 0.0194 −0.0000 | 0.56 | 2.458 | 13 |
| 114 | Cl 38 | 0.0001 0.0008 0.0200 | 1.47 | 7.045 | 12 |
| 115 | Cl 39 | 0.0200 −0.0000 −0.0000 | 1.32 | 6.679 | 13 |
| 116 | Cl 39 | 0.0048 0.0194 −0.0000 | 1.43 | 6.204 | 14 |
| 117 | Cl 39 | 0.0001 0.0008 0.0200 | 0.09 | 1.882 | 13 |
| 118 | Cl 40 | 0.0200 −0.0000 −0.0000 | 1.58 | 7.377 | 13 |
| 119 | Cl 40 | 0.0048 0.0194 −0.0000 | 0.62 | 2.491 | 13 |
| 120 | Cl 40 | 0.0001 0.0008 0.0200 | 0.98 | 6.470 | 13 |
| 121 | Cl 41 | 0.0200 −0.0000 −0.0000 | 0.53 | 3.143 | 13 |
| 122 | Cl 41 | 0.0048 0.0194 −0.0000 | 1.57 | 8.583 | 13 |
| 123 | Cl 41 | 0.0001 0.0008 0.0200 | 1.59 | 7.627 | 13 |
| 124 | Cl 42 | 0.0200 −0.0000 −0.0000 | 0.63 | 2.253 | 13 |
| 125 | Cl 42 | 0.0048 0.0194 −0.0000 | 1.44 | 6.331 | 12 |
| 126 | Cl 42 | 0.0001 0.0008 0.0200 | 1.11 | 5.788 | 13 |
| 127 | Cl 43 | 0.0200 −0.0000 −0.0000 | 1.69 | 8.346 | 13 |
| 128 | Cl 43 | 0.0048 0.0194 −0.0000 | 1.59 | 7.820 | 13 |
| 129 | Cl 43 | 0.0001 0.0008 0.0200 | 0.60 | 3.082 | 13 |
| 130 | Cl 44 | 0.0200 −0.0000 −0.0000 | 1.69 | 8.017 | 13 |
| 131 | Cl 44 | 0.0048 0.0194 −0.0000 | 0.76 | 3.542 | 13 |
| 132 | Cl 44 | 0.0001 0.0008 0.0200 | 1.64 | 8.340 | 13 |
| 133 | Cl 45 | 0.0200 −0.0000 −0.0000 | 0.92 | 5.380 | 14 |
| 134 | Cl 45 | 0.0048 0.0194 −0.0000 | 1.39 | 5.577 | 14 |
| 135 | Cl 45 | 0.0001 0.0008 0.0200 | −0.03 | 0.946 | 13 |
| 136 | Cl 46 | 0.0200 −0.0000 −0.0000 | 1.47 | 7.299 | 13 |
| 137 | Cl 46 | 0.0048 0.0194 −0.0000 | 0.46 | 2.996 | 13 |
| 138 | Cl 46 | 0.0001 0.0008 0.0200 | 0.81 | 6.000 | 14 |
| 139 | Cl 47 | 0.0200 −0.0000 −0.0000 | 0.22 | 2.115 | 13 |
| 140 | Cl 47 | 0.0048 0.0194 −0.0000 | 1.23 | 7.010 | 13 |
| 141 | Cl 47 | 0.0001 0.0008 0.0200 | 1.34 | 6.666 | 13 |
| 142 | Cl 48 | 0.0200 −0.0000 −0.0000 | 0.82 | 3.140 | 13 |
| 143 | Cl 48 | 0.0048 0.0194 −0.0000 | 1.78 | 7.872 | 13 |
| 144 | Cl 48 | 0.0001 0.0008 0.0200 | 1.46 | 7.622 | 12 |
| 145 | Cl 49 | 0.0200 −0.0000 −0.0000 | 1.66 | 8.363 | 13 |
| 146 | Cl 49 | 0.0048 0.0194 −0.0000 | 1.46 | 7.611 | 13 |
| 147 | Cl 49 | 0.0001 0.0008 0.0200 | 0.77 | 3.729 | 13 |
| 148 | Cl 50 | 0.0200 −0.0000 −0.0000 | 1.70 | 8.206 | 14 |
| 149 | Cl 50 | 0.0048 0.0194 −0.0000 | 0.75 | 3.605 | 14 |
| 150 | Cl 50 | 0.0001 0.0008 0.0200 | 1.73 | 8.489 | 14 |
| 151 | Cl 51 | 0.0200 −0.0000 −0.0000 | 1.60 | 8.072 | 13 |
| 152 | Cl 51 | 0.0048 0.0194 −0.0000 | 1.62 | 8.351 | 12 |
| 153 | Cl 51 | 0.0001 0.0008 0.0200 | 0.57 | 3.034 | 15 |
| 154 | Cl 52 | 0.0200 −0.0000 −0.0000 | 1.55 | 8.086 | 13 |
| 155 | Cl 52 | 0.0048 0.0194 −0.0000 | 0.67 | 3.550 | 13 |
| 156 | Cl 52 | 0.0001 0.0008 0.0200 | 1.63 | 8.276 | 15 |
| 157 | Bi 53 | 0.0200 −0.0000 −0.0000 | 1.81 | 8.882 | 14 |
| 158 | Bi 53 | 0.0048 0.0194 −0.0000 | 1.64 | 9.219 | 13 |
| 159 | Bi 53 | 0.0001 0.0008 0.0200 | 1.74 | 9.643 | 13 |
| 160 | Bi 54 | 0.0200 −0.0000 −0.0000 | 1.45 | 8.619 | 13 |
| 161 | Bi 54 | 0.0048 0.0194 −0.0000 | 1.96 | 8.351 | 14 |
| 162 | Bi 54 | 0.0001 0.0008 0.0200 | 2.04 | 8.928 | 14 |
| 163 | Bi 55 | 0.0200 −0.0000 −0.0000 | 1.88 | 8.872 | 13 |
| 164 | Bi 55 | 0.0048 0.0194 −0.0000 | 1.67 | 8.678 | 14 |
| 165 | Bi 55 | 0.0001 0.0008 0.0200 | 1.83 | 9.936 | 13 |
| 166 | Bi 56 | 0.0200 −0.0000 −0.0000 | 1.34 | 8.369 | 14 |
| 167 | Bi 56 | 0.0048 0.0194 −0.0000 | 1.53 | 8.616 | 14 |
| 168 | Bi 56 | 0.0001 0.0008 0.0200 | 1.75 | 9.490 | 14 |
| 169 | Al 1 | −0.0200 0.0000 0.0000 | 2.00 | 9.788 | 13 |
| 170 | Al 1 | −0.0048 −0.0194 0.0000 | 1.83 | 9.518 | 14 |
| 171 | Al 1 | −0.0001 −0.0008 −0.0200 | 2.42 | 10.617 | 12 |
| 172 | Al 2 | −0.0200 0.0000 0.0000 | 2.13 | 10.538 | 13 |
| 173 | Al 2 | −0.0048 −0.0194 0.0000 | 2.16 | 10.235 | 13 |
| 174 | Al 2 | −0.0001 −0.0008 −0.0200 | 2.06 | 10.811 | 13 |
| 175 | Al 3 | −0.0200 0.0000 0.0000 | 2.05 | 9.946 | 13 |
| 176 | Al 3 | −0.0048 −0.0194 0.0000 | 2.09 | 9.706 | 13 |
| 177 | Al 3 | −0.0001 −0.0008 −0.0200 | 2.04 | 10.578 | 13 |
| 178 | Al 4 | −0.0200 0.0000 0.0000 | 2.03 | 10.176 | 13 |
| 179 | Al 4 | −0.0048 −0.0194 0.0000 | 2.16 | 10.410 | 13 |
| 180 | Al 4 | −0.0001 −0.0008 −0.0200 | 2.11 | 10.823 | 13 |
| 181 | Al 5 | −0.0200 0.0000 0.0000 | 2.09 | 10.643 | 14 |
| 182 | Al 5 | −0.0048 −0.0194 0.0000 | 2.17 | 10.352 | 13 |
| 183 | Al 5 | −0.0001 −0.0008 −0.0200 | 1.86 | 9.736 | 14 |
| 184 | Al 6 | −0.0200 0.0000 0.0000 | 1.93 | 9.778 | 13 |
| 185 | Al 6 | −0.0048 −0.0194 0.0000 | 2.14 | 10.986 | 13 |
| 186 | Al 6 | −0.0001 −0.0008 −0.0200 | 1.87 | 9.987 | 13 |
| 187 | Al 7 | −0.0200 0.0000 0.0000 | 1.81 | 9.267 | 13 |
| 188 | Al 7 | −0.0048 −0.0194 0.0000 | 2.15 | 10.519 | 13 |
| 189 | Al 7 | −0.0001 −0.0008 −0.0200 | 2.37 | 10.591 | 13 |
| 190 | Al 8 | −0.0200 0.0000 0.0000 | 2.03 | 10.336 | 13 |
| 191 | Al 8 | −0.0048 −0.0194 0.0000 | 2.12 | 10.409 | 13 |
| 192 | Al 8 | −0.0001 −0.0008 −0.0200 | 1.74 | 9.310 | 13 |
| 193 | Al 9 | −0.0200 0.0000 0.0000 | 2.03 | 10.012 | 13 |
| 194 | Al 9 | −0.0048 −0.0194 0.0000 | 1.99 | 10.129 | 13 |
| 195 | Al 9 | −0.0001 −0.0008 −0.0200 | 1.84 | 10.252 | 14 |
| 196 | Al 10 | −0.0200 0.0000 0.0000 | 2.14 | 10.443 | 13 |
| 197 | Al 10 | −0.0048 −0.0194 0.0000 | 1.91 | 10.411 | 13 |
| 198 | Al 10 | −0.0001 −0.0008 −0.0200 | 2.11 | 9.909 | 13 |
| 199 | Cl 11 | −0.0200 0.0000 0.0000 | 0.45 | 2.249 | 13 |
| 200 | Cl 11 | −0.0048 −0.0194 0.0000 | 1.52 | 6.737 | 13 |
| 201 | Cl 11 | −0.0001 −0.0008 −0.0200 | 1.10 | 5.911 | 13 |
| 202 | Cl 12 | −0.0200 0.0000 0.0000 | 0.33 | 1.872 | 13 |
| 203 | Cl 12 | −0.0048 −0.0194 0.0000 | 1.04 | 7.101 | 13 |
| 204 | Cl 12 | −0.0001 −0.0008 −0.0200 | 1.59 | 6.495 | 13 |
| 205 | Cl 13 | −0.0200 0.0000 0.0000 | 1.06 | 6.891 | 14 |
| 206 | Cl 13 | −0.0048 −0.0194 0.0000 | 1.25 | 6.607 | 13 |
| 207 | Cl 13 | −0.0001 −0.0008 −0.0200 | 0.24 | 2.197 | 13 |
| 208 | Cl 14 | −0.0200 0.0000 0.0000 | 1.34 | 6.447 | 14 |
| 209 | Cl 14 | −0.0048 −0.0194 0.0000 | 0.54 | 2.655 | 13 |
| 210 | Cl 14 | −0.0001 −0.0008 −0.0200 | 0.62 | 6.287 | 13 |
| 211 | Cl 15 | −0.0200 0.0000 0.0000 | 1.65 | 8.268 | 12 |
| 212 | Cl 15 | −0.0048 −0.0194 0.0000 | 1.54 | 7.790 | 13 |
| 213 | Cl 15 | −0.0001 −0.0008 −0.0200 | 0.55 | 3.159 | 13 |
| 214 | Cl 16 | −0.0200 0.0000 0.0000 | 1.70 | 8.482 | 13 |
| 215 | Cl 16 | −0.0048 −0.0194 0.0000 | 0.65 | 3.517 | 13 |
| 216 | Cl 16 | −0.0001 −0.0008 −0.0200 | 1.62 | 8.002 | 13 |
| 217 | Cl 17 | −0.0200 0.0000 0.0000 | 0.65 | 3.087 | 13 |
| 218 | Cl 17 | −0.0048 −0.0194 0.0000 | 1.62 | 7.924 | 12 |
| 219 | Cl 17 | −0.0001 −0.0008 −0.0200 | 1.59 | 8.009 | 13 |
| 220 | Cl 18 | −0.0200 0.0000 0.0000 | 0.55 | 2.964 | 13 |
| 221 | Cl 18 | −0.0048 −0.0194 0.0000 | 1.61 | 8.347 | 15 |
| 222 | Cl 18 | −0.0001 −0.0008 −0.0200 | 1.64 | 8.611 | 14 |
| 223 | Cl 19 | −0.0200 0.0000 0.0000 | 1.32 | 6.461 | 13 |
| 224 | Cl 19 | −0.0048 −0.0194 0.0000 | 1.12 | 6.312 | 14 |
| 225 | Cl 19 | −0.0001 −0.0008 −0.0200 | 0.34 | 1.982 | 13 |
| 226 | Cl 20 | −0.0200 0.0000 0.0000 | 1.59 | 8.402 | 13 |
| 227 | Cl 20 | −0.0048 −0.0194 0.0000 | 1.16 | 3.760 | 13 |
| 228 | Cl 20 | −0.0001 −0.0008 −0.0200 | 1.73 | 7.898 | 13 |
| 229 | Cl 21 | −0.0200 0.0000 0.0000 | 1.76 | 8.373 | 13 |
| 230 | Cl 21 | −0.0048 −0.0194 0.0000 | 1.76 | 7.453 | 12 |
| 231 | Cl 21 | −0.0001 −0.0008 −0.0200 | 0.95 | 3.528 | 13 |
| 232 | Cl 22 | −0.0200 0.0000 0.0000 | 1.45 | 6.350 | 13 |
| 233 | Cl 22 | −0.0048 −0.0194 0.0000 | 0.68 | 2.631 | 13 |
| 234 | Cl 22 | −0.0001 −0.0008 −0.0200 | 1.53 | 6.627 | 13 |
| 235 | Cl 23 | −0.0200 0.0000 0.0000 | 0.52 | 1.965 | 13 |
| 236 | Cl 23 | −0.0048 −0.0194 0.0000 | 1.58 | 7.190 | 14 |
| 237 | Cl 23 | −0.0001 −0.0008 −0.0200 | 1.35 | 5.835 | 13 |
| 238 | Cl 24 | −0.0200 0.0000 0.0000 | 0.37 | 1.889 | 13 |
| 239 | Cl 24 | −0.0048 −0.0194 0.0000 | 1.13 | 6.776 | 13 |
| 240 | Cl 24 | −0.0001 −0.0008 −0.0200 | 0.91 | 6.558 | 12 |
| 241 | Cl 25 | −0.0200 0.0000 0.0000 | 0.43 | 4.614 | 13 |
| 242 | Cl 25 | −0.0048 −0.0194 0.0000 | 0.80 | 3.768 | 13 |
| 243 | Cl 25 | −0.0001 −0.0008 −0.0200 | 0.06 | 0.923 | 14 |
| 244 | Cl 26 | −0.0200 0.0000 0.0000 | 1.53 | 7.167 | 13 |
| 245 | Cl 26 | −0.0048 −0.0194 0.0000 | 0.98 | 2.341 | 13 |
| 246 | Cl 26 | −0.0001 −0.0008 −0.0200 | 0.63 | 6.267 | 13 |
| 247 | Cl 27 | −0.0200 0.0000 0.0000 | 1.63 | 8.273 | 13 |
| 248 | Cl 27 | −0.0048 −0.0194 0.0000 | 1.43 | 7.373 | 13 |
| 249 | Cl 27 | −0.0001 −0.0008 −0.0200 | 0.61 | 3.035 | 14 |
| 250 | Cl 28 | −0.0200 0.0000 0.0000 | 1.65 | 7.713 | 13 |
| 251 | Cl 28 | −0.0048 −0.0194 0.0000 | 0.72 | 3.339 | 13 |
| 252 | Cl 28 | −0.0001 −0.0008 −0.0200 | 1.69 | 8.339 | 13 |
| 253 | Cl 29 | −0.0200 0.0000 0.0000 | 0.56 | 2.806 | 13 |
| 254 | Cl 29 | −0.0048 −0.0194 0.0000 | 1.55 | 7.789 | 13 |
| 255 | Cl 29 | −0.0001 −0.0008 −0.0200 | 1.51 | 7.526 | 13 |
| 256 | Cl 30 | −0.0200 0.0000 0.0000 | 0.30 | 1.947 | 13 |
| 257 | Cl 30 | −0.0048 −0.0194 0.0000 | 1.32 | 6.892 | 13 |
| 258 | Cl 30 | −0.0001 −0.0008 −0.0200 | 1.27 | 7.122 | 13 |
| 259 | Cl 31 | −0.0200 0.0000 0.0000 | 1.64 | 8.260 | 13 |
| 260 | Cl 31 | −0.0048 −0.0194 0.0000 | 1.23 | 7.665 | 14 |
| 261 | Cl 31 | −0.0001 −0.0008 −0.0200 | 0.26 | 3.381 | 13 |
| 262 | Cl 32 | −0.0200 0.0000 0.0000 | 1.28 | 6.773 | 14 |
| 263 | Cl 32 | −0.0048 −0.0194 0.0000 | 0.55 | 2.807 | 13 |
| 264 | Cl 32 | −0.0001 −0.0008 −0.0200 | 1.36 | 7.122 | 12 |
| 265 | Cl 33 | −0.0200 0.0000 0.0000 | 1.34 | 6.909 | 13 |
| 266 | Cl 33 | −0.0048 −0.0194 0.0000 | 1.35 | 5.420 | 13 |
| 267 | Cl 33 | −0.0001 −0.0008 −0.0200 | 1.16 | 2.631 | 13 |
| 268 | Cl 34 | −0.0200 0.0000 0.0000 | 1.39 | 6.831 | 13 |
| 269 | Cl 34 | −0.0048 −0.0194 0.0000 | 0.11 | 2.219 | 13 |
| 270 | Cl 34 | −0.0001 −0.0008 −0.0200 | 1.25 | 6.971 | 13 |
| 271 | Cl 35 | −0.0200 0.0000 0.0000 | 0.42 | 1.874 | 13 |
| 272 | Cl 35 | −0.0048 −0.0194 0.0000 | 1.44 | 6.355 | 13 |
| 273 | Cl 35 | −0.0001 −0.0008 −0.0200 | 1.42 | 6.490 | 15 |
| 274 | Cl 36 | −0.0200 0.0000 0.0000 | 0.65 | 3.015 | 14 |
| 275 | Cl 36 | −0.0048 −0.0194 0.0000 | 1.56 | 8.446 | 13 |
| 276 | Cl 36 | −0.0001 −0.0008 −0.0200 | 1.73 | 8.270 | 13 |
| 277 | Cl 37 | −0.0200 0.0000 0.0000 | 1.73 | 8.334 | 14 |
| 278 | Cl 37 | −0.0048 −0.0194 0.0000 | 1.28 | 7.684 | 13 |
| 279 | Cl 37 | −0.0001 −0.0008 −0.0200 | 0.34 | 3.276 | 13 |
| 280 | Cl 38 | −0.0200 0.0000 0.0000 | 1.22 | 6.981 | 13 |
| 281 | Cl 38 | −0.0048 −0.0194 0.0000 | 0.43 | 2.490 | 12 |
| 282 | Cl 38 | −0.0001 −0.0008 −0.0200 | 1.29 | 6.766 | 15 |
| 283 | Cl 39 | −0.0200 0.0000 0.0000 | 1.41 | 6.982 | 14 |
| 284 | Cl 39 | −0.0048 −0.0194 0.0000 | 0.96 | 5.747 | 13 |
| 285 | Cl 39 | −0.0001 −0.0008 −0.0200 | 0.66 | 1.911 | 13 |
| 286 | Cl 40 | −0.0200 0.0000 0.0000 | 1.30 | 7.029 | 13 |
| 287 | Cl 40 | −0.0048 −0.0194 0.0000 | 0.39 | 2.509 | 13 |
| 288 | Cl 40 | −0.0001 −0.0008 −0.0200 | 1.71 | 6.980 | 14 |
| 289 | Cl 41 | −0.0200 0.0000 0.0000 | 0.73 | 3.145 | 13 |
| 290 | Cl 41 | −0.0048 −0.0194 0.0000 | 1.76 | 8.125 | 14 |
| 291 | Cl 41 | −0.0001 −0.0008 −0.0200 | 1.36 | 7.127 | 13 |
| 292 | Cl 42 | −0.0200 0.0000 0.0000 | 0.28 | 2.270 | 13 |
| 293 | Cl 42 | −0.0048 −0.0194 0.0000 | 1.14 | 6.555 | 13 |
| 294 | Cl 42 | −0.0001 −0.0008 −0.0200 | 1.30 | 6.268 | 13 |
| 295 | Cl 43 | −0.0200 0.0000 0.0000 | 1.54 | 7.785 | 13 |
| 296 | Cl 43 | −0.0048 −0.0194 0.0000 | 1.62 | 8.260 | 13 |
| 297 | Cl 43 | −0.0001 −0.0008 −0.0200 | 0.64 | 3.061 | 13 |
| 298 | Cl 44 | −0.0200 0.0000 0.0000 | 1.62 | 8.563 | 13 |
| 299 | Cl 44 | −0.0048 −0.0194 0.0000 | 0.66 | 3.578 | 13 |
| 300 | Cl 44 | −0.0001 −0.0008 −0.0200 | 1.59 | 7.865 | 14 |
| 301 | Cl 45 | −0.0200 0.0000 0.0000 | 1.30 | 5.728 | 13 |
| 302 | Cl 45 | −0.0048 −0.0194 0.0000 | 0.78 | 5.268 | 13 |
| 303 | Cl 45 | −0.0001 −0.0008 −0.0200 | 0.41 | 0.968 | 13 |
| 304 | Cl 46 | −0.0200 0.0000 0.0000 | 1.39 | 6.972 | 13 |
| 305 | Cl 46 | −0.0048 −0.0194 0.0000 | 0.76 | 3.078 | 13 |
| 306 | Cl 46 | −0.0001 −0.0008 −0.0200 | 1.70 | 6.529 | 12 |
| 307 | Cl 47 | −0.0200 0.0000 0.0000 | 0.64 | 2.157 | 13 |
| 308 | Cl 47 | −0.0048 −0.0194 0.0000 | 1.52 | 6.744 | 13 |
| 309 | Cl 47 | −0.0001 −0.0008 −0.0200 | 1.22 | 6.157 | 14 |
| 310 | Cl 48 | −0.0200 0.0000 0.0000 | 0.44 | 3.124 | 15 |
| 311 | Cl 48 | −0.0048 −0.0194 0.0000 | 1.46 | 8.318 | 13 |
| 312 | Cl 48 | −0.0001 −0.0008 −0.0200 | 1.69 | 8.128 | 14 |
| 313 | Cl 49 | −0.0200 0.0000 0.0000 | 1.57 | 7.794 | 13 |
| 314 | Cl 49 | −0.0048 −0.0194 0.0000 | 1.67 | 8.046 | 13 |
| 315 | Cl 49 | −0.0001 −0.0008 −0.0200 | 0.73 | 3.767 | 13 |
| 316 | Cl 50 | −0.0200 0.0000 0.0000 | 1.69 | 8.794 | 13 |
| 317 | Cl 50 | −0.0048 −0.0194 0.0000 | 0.68 | 3.580 | 13 |
| 318 | Cl 50 | −0.0001 −0.0008 −0.0200 | 1.57 | 8.033 | 14 |
| 319 | Cl 51 | −0.0200 0.0000 0.0000 | 1.74 | 8.644 | 13 |
| 320 | Cl 51 | −0.0048 −0.0194 0.0000 | 1.62 | 7.883 | 14 |
| 321 | Cl 51 | −0.0001 −0.0008 −0.0200 | 0.64 | 3.014 | 13 |
| 322 | Cl 52 | −0.0200 0.0000 0.0000 | 1.56 | 7.541 | 13 |
| 323 | Cl 52 | −0.0048 −0.0194 0.0000 | 0.75 | 3.558 | 13 |
| 324 | Cl 52 | −0.0001 −0.0008 −0.0200 | 1.77 | 8.755 | 13 |
| 325 | Bi 53 | −0.0200 0.0000 0.0000 | 1.76 | 8.931 | 13 |
| 326 | Bi 53 | −0.0048 −0.0194 0.0000 | 2.06 | 9.221 | 14 |
| 327 | Bi 53 | −0.0001 −0.0008 −0.0200 | 2.12 | 9.614 | 13 |
| 328 | Bi 54 | −0.0200 0.0000 0.0000 | 2.01 | 8.665 | 14 |
| 329 | Bi 54 | −0.0048 −0.0194 0.0000 | 1.39 | 8.402 | 13 |
| 330 | Bi 54 | −0.0001 −0.0008 −0.0200 | 1.54 | 8.913 | 13 |
| 331 | Bi 55 | −0.0200 0.0000 0.0000 | 1.68 | 8.905 | 13 |
| 332 | Bi 55 | −0.0048 −0.0194 0.0000 | 1.79 | 8.608 | 14 |
| 333 | Bi 55 | −0.0001 −0.0008 −0.0200 | 2.13 | 9.888 | 14 |
| 334 | Bi 56 | −0.0200 0.0000 0.0000 | 2.03 | 8.456 | 15 |
| 335 | Bi 56 | −0.0048 −0.0194 0.0000 | 1.94 | 8.751 | 13 |
| 336 | Bi 56 | −0.0001 −0.0008 −0.0200 | 2.06 | 9.533 | 14 |

## The run that the report quotes

```
DAV:   7    -0.631187774209E+03    0.20025E-03   -0.22178E-03   744   0.993E-02    0.139E-01
DAV:   8    -0.631187743252E+03    0.30957E-04   -0.21585E-04   664   0.418E-02    0.117E-01
DAV:   9    -0.631187706978E+03    0.36274E-04   -0.16383E-04   760   0.343E-02    0.579E-02
DAV:  10    -0.631187704215E+03    0.27634E-05   -0.63558E-05   656   0.181E-02    0.233E-02
DAV:  11    -0.631187696394E+03    0.78204E-05   -0.77032E-06   528   0.100E-02    0.796E-03
DAV:  12    -0.631187693933E+03    0.24610E-05   -0.74151E-06   504   0.817E-03    0.520E-03
DAV:  13    -0.631187694188E+03   -0.25475E-06   -0.22084E-06   344   0.756E-03
   1 F= -.63118769E+03 E0= -.63118769E+03  d E =-.201431E-43
```

```
  FREE ENERGIE OF THE ION-ELECTRON SYSTEM (eV)
  ---------------------------------------------------
  free  energy   TOTEN  =      -631.18769419 eV

  energy  without entropy=     -631.18769419  energy(sigma->0) =     -631.18769419
 POSITION                                       TOTAL-FORCE (eV/Angst)
 -----------------------------------------------------------------------------------
      5.21077      9.93662      4.27064         0.003029     -0.004872      0.015912
      2.62142      4.01322     10.69091         0.001664     -0.037317      0.015020
      7.82431      1.04200      8.91155         0.003830      0.008951     -0.008420
      2.66386      5.79979      7.80391        -0.005157      0.001868     -0.220101
      4.87421      3.93150      0.08890         0.003083      0.004406      0.006218
      5.09648      8.14304      7.16987        -0.010164     -0.005101     -0.012902
      7.90881      2.79696      5.95002         0.000945      0.003244      0.010445
      7.47211      6.77997     12.79121         0.000988      0.003091     -0.004108
     10.27619      1.69396     11.25255         0.000197     -0.006838     -0.008750
     10.35068      5.16772      5.47159         0.048121     -0.009492      0.006132
     10.46484      4.61248      3.19879        -0.005197      0.011128     -0.013068
     10.10436      1.86822      0.40128        -0.002044     -0.017754      0.013434
      2.69182      1.79052      3.81895        -0.015906     -0.000976     -0.010700
      8.02996      2.18490      3.72403         0.002648     -0.000977     -0.033640
      7.20233      3.95231      0.12961         0.000447     -0.002008     -0.004482
      2.65878      4.61363     12.94244        -0.003825      0.000006     -0.005187
      2.77682      3.56501      8.42081         0.001599     -0.004759      0.017719
      5.14565     10.37964      6.55157        -0.001363     -0.000680     -0.002590
      5.50711      1.06413      8.97139         0.000082     -0.007648     -0.001993
     10.15811      1.02997      9.02811        -0.002868      0.022297      0.008050
     10.24326      2.91280      6.00798        -0.001421      0.008230      0.012121
      5.57478      2.87604      5.77484         0.009406      0.004833      0.009241
      4.88667      1.67553      0.54016         0.005534      0.005317      0.004847
      7.48441      9.07172     12.42541        -0.000379     -0.011013     -0.018151
     10.03210      9.78607      1.62581        -0.024349      0.010880     -0.007078
      5.26462      9.46428      1.99677         0.005195      0.024549     -0.034766
      2.47508      1.73391     11.16412        -0.000043     -0.001866      0.001198
      7.94560      1.69839     11.14064         0.005439      0.001262      0.002832
      7.91455      0.57016      6.62894        -0.000828     -0.002792      0.001564
     10.23668      7.43056      4.96688        -0.008767      0.002797     -0.011875
      2.77162      8.05764      7.23945         0.002401     -0.026003     -0.005874
      7.42850      8.01338      7.19942        -0.002471      0.001019     -0.002663
      7.53949      9.83763      4.25610        -0.000536      0.013451      0.030636
      2.89895     10.08255      4.24660        -0.000350     -0.017686     -0.008255
      2.84544      9.91706     11.94105         0.002533      0.007334      0.003776
      2.57097      6.25655     10.05820         0.000352      0.028888      0.080398
      5.15782      6.76422     12.71000        -0.000020     -0.012582     -0.015829
      9.80231      6.67451     12.84818        -0.008115     -0.002024     -0.006845
     10.45032      9.21923      9.42540         0.001494     -0.011550      0.015825
      5.07381      8.82192      9.39290        -0.005399     -0.003053      0.020194
      5.13890      7.69138      4.87459         0.005533      0.007380     -0.004044
      4.71592      4.40309      2.37941        -0.009090     -0.006075     -0.000797
      8.02303      5.06829      5.47132        -0.002360      0.000294      0.001801
      2.53701      5.15142      5.55423        -0.022369      0.014782      0.067219
      2.48997      7.16986      1.86318         0.008911     -0.014746      0.010479
      7.30476      6.64649      2.02715        -0.002137      0.007704      0.017663
      7.65499      6.32355     10.50448         0.010253      0.006166     -0.000438
      7.76002      3.27614      8.22255        -0.010000     -0.008212      0.006725
     10.43369      3.93683     10.65964         0.003680      0.010952     -0.002638
      4.93110      3.98349     10.87207        -0.006683      0.001683     -0.006236
      4.98732      5.88950      7.68830         0.001217      0.000826      0.014192
     10.46849      5.79922      7.70721        -0.002586      0.005802      0.022296
      7.75187      8.89797      9.70180        -0.001457      0.010104      0.007006
      5.30591      1.92363      3.27022         0.013011     -0.017978     -0.006682
      9.96055      7.07533      2.29067        -0.002737      0.001381      0.020152
      2.61863      9.83643      1.54305         0.017029      0.003373      0.015020
 -----------------------------------------------------------------------------------
    total drift:                               -0.000418      0.001215      0.000403
```

## Frequencies at the wave vectors that the supercell holds, in THz

Further known sources of error: the phonons' missing dipole–dipole term.
